# A search for the first reaction for F1-1: MnSn4HN3

Its self-consistent runs, the preliminary ones and those for corrections included. Energies and band edges depend on the cutoff and k-points, and different programs and functionals share no zero
| Program | Functional | Cutoff (eV) | Cell | Å³/atom | k-points | Energy (eV) | Pressure (GPa) | Largest force (eV/Å) |
| --- | --- | --- | --- | --- | --- | --- | --- | --- |
| VASP | r2scan+rvv10 (spin) | 500 | N4 | 22.291 | 15 | −36.05273 |  | 0.8849 |
| VASP | r2scan+rvv10 | 600 | N4 | 20.298 | 9 | −36.10098 | 0.019 | 0.0264 |
| VASP | r2scan+rvv10 | 600 | N4 | 20.020 | 9 | −36.10134 | 0.048 | 0.0305 |
| VASP | r2scan+rvv10 | 600 | N4 | 20.020 | 39 | −36.10165 | −0.016 | 0.0299 |
| VASP | r2scan+rvv10 (spin) | 500 | H12N4 | 7.914 | 8 | −82.50638 |  | 0.1259 |
| VASP | r2scan+rvv10 | 600 | H12N4 | 7.282 | 6 | −82.60072 | −0.082 | 0.0177 |
| VASP | r2scan+rvv10 | 600 | H12N4 | 7.282 | 22 | −82.60153 | −0.387 | 0.0177 |
| VASP | r2scan+rvv10 (spin) | 500 | Mn1N1 | 9.319 | 16 | −26.23013 |  | 0.0000 |
| VASP | r2scan+rvv10 (spin) | 600 | Mn1N1 | 9.189 | 47 | −26.25809 | 0.049 | 0.0000 |
| VASP | r2scan+rvv10 (spin) | 500 | Mn2N2 | 9.189 | 144 | −52.73777 |  | 0.0000 |
| VASP | r2scan+rvv10 (spin) | 500 | Mn1N1 | 9.189 | 104 | −26.24740 |  | 0.0000 |
| VASP | r2scan+rvv10 (spin) | 500 | Mn1N1 | 9.189 | 84 | −26.24663 |  | 0.0000 |
| VASP | r2scan+rvv10 (spin) | 500 | Mn2N2 | 9.189 | 144 | −51.90851 |  | 0.0000 |
| VASP | r2scan+rvv10 (spin) | 500 | Mn4N4 | 9.189 | 89 | −105.03354 |  | 0.0000 |
| VASP | r2scan+rvv10 (spin) | 500 | Mn1N1 | 9.189 | 119 | −26.24878 |  | 0.0000 |
| VASP | r2scan+rvv10 (spin) | 500 | Mn4N4 | 9.189 | 98 | −104.74776 |  | 0.8227 |
| VASP | r2scan+rvv10 (spin) | 600 | Mn2N2 | 9.164 | 30 | −52.77361 | −0.189 | 0.0000 |
| VASP | r2scan+rvv10 (spin) | 600 | Mn2N2 | 9.164 | 275 | −52.75892 | −0.918 | 0.0000 |
| VASP | r2scan+rvv10 | 600 | N1H3 | 487.500 | 1 | −20.19734 | −0.005 | 0.0048 |
| VASP | r2scan+rvv10 | 600 | N1H3 | 487.500 | 1 | −20.19734 | −0.005 | 0.0049 |
| VASP | r2scan+rvv10 (spin) | 500 | H12N4 | 9.545 | 6 | −82.32498 |  | 0.1513 |
| VASP | r2scan+rvv10 | 600 | H12N4 | 7.247 | 4 | −82.60042 | −0.062 | 0.0246 |
| VASP | r2scan+rvv10 | 600 | H12N4 | 7.211 | 6 | −82.60067 | −0.013 | 0.0100 |
| VASP | r2scan+rvv10 | 600 | H12N4 | 7.211 | 22 | −82.60118 | −0.214 | 0.0098 |
| VASP | r2scan+rvv10 (spin) | 500 | H12N4 | 7.139 | 16 | −82.50115 |  | 0.1268 |
| VASP | r2scan+rvv10 | 600 | H12N4 | 6.924 | 10 | −82.57303 | −0.030 | 0.0196 |
| VASP | r2scan+rvv10 | 600 | H12N4 | 6.924 | 48 | −82.57322 | −0.315 | 0.0191 |
